# HSE06 under pressure for S370: Hg3Bi5Cl28

Its self-consistent runs, the preliminary ones and those for corrections included. Energies and band edges depend on the cutoff and k-points, and different programs and functionals share no zero. A gap that is reported also takes in k-points off these meshes
| Program | Functional | Cutoff (eV) | Cell | Å³/atom | k-points | Energy (eV) | Band edges on its mesh (eV) | Pressure (GPa) | Largest force (eV/Å) |
| --- | --- | --- | --- | --- | --- | --- | --- | --- | --- |
| Our DFT code | r2scan+rvv10 (spin) | 500 | Bi5Hg3Cl28 | 27.935 | 26 | −133862.46448 | 2.6566 3.6657 | −0.030 | 0.0014 |
| Our DFT code | r2scan+rvv10 (spin) | 500 | Bi5Hg3Cl28 | 28.215 | 26 | −133862.45676 | 2.5460 3.5570 | −0.168 | 0.0018 |
| Our DFT code | r2scan+rvv10 (spin) | 500 | Bi5Hg3Cl28 | 28.215 | 26 | −133862.45671 | 2.5611 3.5789 | −0.154 | 0.0012 |
| Our DFT code | r2scan+rvv10 (spin) | 500 | Bi5Hg3Cl28 | 28.215 | 26 | −133862.45571 | 2.5522 3.5657 | −0.160 | 0.0011 |
| Our DFT code | r2scan+rvv10 (spin) | 500 | Bi5Hg3Cl28 | 27.935 | 26 | −133862.46018 | 2.6656 3.6927 | −0.026 | 0.0021 |
| Our DFT code | r2scan+rvv10 (spin) | 500 | Bi5Hg3Cl28 | 27.935 | 26 | −133862.45816 | 2.6489 3.6483 | −0.063 | 0.0012 |
| Our DFT code | r2scan+rvv10 (spin) | 500 | Bi5Hg3Cl28 | 27.935 | 26 | −133862.46204 | 2.6531 3.6686 | −0.005 | 0.0026 |
| Our DFT code | r2scan+rvv10 (spin) | 500 | Bi5Hg3Cl28 | 27.381 | 26 | −133862.45106 | 2.8714 3.8590 | 0.245 | 0.0015 |
| Our DFT code | r2scan+rvv10 (spin) | 500 | Bi5Hg3Cl28 | 28.499 | 26 | −133862.44616 | 2.4515 3.4750 | −0.260 | 0.0015 |
| Our DFT code | r2scan+rvv10 (spin) | 500 | Bi5Hg3Cl28 | 27.381 | 26 | −133862.45101 | 2.8715 3.8591 | 0.245 | 0.0015 |
| Our DFT code | r2scan+rvv10 (spin) | 500 | Bi5Hg3Cl28 | 28.499 | 26 | −133862.44621 | 2.4513 3.4749 | −0.259 | 0.0016 |
| Our DFT code | hse06 (spin) | 500 | Bi5Hg3Cl28 | 27.935 | 6 | −133718.22238 | 2.0697 4.0697 |  |  |
| Our DFT code | r2scan+rvv10 (spin) | 500 | Bi5Hg3Cl28 | 27.381 | 26 | −133862.45101 | 2.8716 3.8591 |  |  |
| Our DFT code | r2scan+rvv10 (spin) | 500 | Bi5Hg3Cl28 | 27.935 | 26 | −133862.46448 | 2.6566 3.6657 |  |  |
| Our DFT code | r2scan+rvv10 (spin) | 500 | Bi5Hg3Cl28 | 28.499 | 26 | −133862.44621 | 2.4513 3.4749 |  |  |
| Our DFT code | hse06 (spin) | 500 | Bi5Hg3Cl28 | 27.381 | 6 | −133718.00340 | 2.3016 4.2584 |  |  |
| Our DFT code | hse06 (spin) | 500 | Bi5Hg3Cl28 | 27.935 | 6 | −133718.21478 | 2.0699 4.0658 |  |  |
| Our DFT code | hse06 (spin) | 500 | Bi5Hg3Cl28 | 28.499 | 6 | −133718.39407 | 1.8482 3.8756 |  |  |
